# The vibrations under pressure: Yb4Pb3Se3N12, polymorph S34

The nominal charges in Yb4Pb3Se3N12 are Yb +3, Pb +4, Se +4 and N -3.

Settings, polymorph S34 of Yb4Pb3Se3N12
Our DFT code, 500 eV, 0 K, no spin–orbit coupling; structure and forces: r²SCAN+rVV10 with a Hubbard U of 4.24 eV on Yb
U of 4.24 eV on Yb: the same as in the magnetic calculations, where it is matched to HSE06
collinear spins, 0.0 μB in the cell: opposed moments (2 Yb up, 2 Yb down), reached from a parallel start; the magnetic calculations found this polymorph's lowest order in another arrangement of its atoms, so it isn't used here
error bars cover: half the difference between squeezing and stretching; never the functional's error or temperature
not calculated: wave vectors other than Γ, pressures beyond these cells'

Modes at Γ under pressure, polymorph S34 of Yb4Pb3Se3N12: those with the least and the greatest Grüneisen parameter, and the one of highest frequency (one mode can be several of these)
cm⁻¹    symmetry  cm⁻¹ per GPa    Grüneisen
12.9    A         10.41 ± 10.06   7.42
48.4    A         -3.49 ± 122.49  -0.66
2412.5  A         4.12 ± 13.99    0.02
bulk modulus from these cells: 9.2 GPa
modes that soften by more than their error bar: 1 of 63

Wall time and hardware
Our DFT code, r²SCAN+rVV10+U with spin, the forces in the squeezed cell: 22 atoms (P1 at rest), 9×8×2 k-points, 500 eV, 50 s (median of 133 runs) on one NVIDIA H100 GPU
Our DFT code, r²SCAN+rVV10+U with spin, the forces in the stretched cell: 22 atoms (P1 at rest), 9×8×2 k-points, 500 eV, 49 s (median of 133 runs) on one NVIDIA H100 GPU
